# Powder patterns and thermal motion: CeV3SbF20, polymorph S11

DFT here is VASP in r²SCAN+rVV10.

The nominal charges in CeV3SbF20 are Ce +3, V +4, Sb +5 and F -1.

Conventional cell of polymorph S11 at 300 K, from DFT's static cell and the learned potential's expansion by zero-point and thermal motion together
| Space group | a (Å) | b | c | α (°) | β | γ |
| --- | --- | --- | --- | --- | --- | --- |
| P1 | 5.331 | 10.817 | 13.416 | 79.5 | 79.4 | 76.6 |

Its highest X-ray peaks from 2θ = 3.1° to 70°, simulated for a wavelength of 1.5406 Å and lines 0.12° wide, each given by the reflection that adds the most at its top
| h k l | d (Å) | 2θ (°) | Peak's height (highest = 100) |
| --- | --- | --- | --- |
| 0 1 1 | 8.790 | 10.05 | 100 |
| 0 2 0 | 5.205 | 17.02 | 57 |
| 0 2 2 | 4.395 | 20.19 | 40 |
| 0 1 3 | 4.240 | 20.94 | 87 |
| 1 −1 2 | 3.680 | 24.17 | 100 |
| 0 3 −1 | 3.237 | 27.53 | 58 |

Mean square displacements in S11 at 300 K, in the learned potential (Å²)
| F | V | Sb | Ce |
| --- | --- | --- | --- |
| 0.0244 | 0.0122 | 0.0153 | 0.0116 |

Limits and warnings
Texture, absorption, anomalous scattering and diffuse scattering are left out.
The peaks' angles have no error bar, since the learned potential's relaxed structure is too far from DFT's for their lines to be compared.
The neutron pattern is the nuclei's alone, with no magnetic lines.
For these phonons DFT's structure of S11 was relaxed afresh in the learned potential, which changed it by 1.9% in volume and up to 0.50 Å in an atom's place. Only the thermal motion and expansion come from the result, which can differ from the search's structure too.
In S11 48% of the rms force at 600 K isn't harmonic, so its values at that temperature and above are rough.
No separate long-range electric term is added to the phonons, so the splitting of longitudinal from transverse optical modes is missing at Γ and rough near it.


Relaxed in the learned potential, S11 has the same structure as S8, with no atom over 0.01 Å from its counterpart. So the thermal
  motion and expansion here are that one structure's, and can't tell those polymorphs apart.



Further known sources of error: the mesh of k-points or wave vectors.